# Powder patterns and thermal motion: Nb5Ag3Cl28, polymorph S4

DFT here is VASP in r²SCAN+rVV10.

The nominal charges in Nb5Ag3Cl28 are Nb +5, Ag +1 and Cl -1.

Conventional cell of polymorph S4 at 300 K, from DFT's static cell and the learned potential's expansion by zero-point and thermal motion together
| Space group | a (Å) | b | c | α (°) | β | γ |
| --- | --- | --- | --- | --- | --- | --- |
| P1 | 6.405 | 11.404 | 13.726 | 90.1 | 90.1 | 73.0 |

Its highest X-ray peaks from 2θ = 3.1° to 70°, simulated for a wavelength of 1.5406 Å and lines 0.12° wide, each given by the reflection that adds the most at its top, and how far the learned potential's own cell would shift that
| h k l | d (Å) | 2θ (°) | Peak's height (highest = 100) | Shift in 2θ (°) |
| --- | --- | --- | --- | --- |
| 0 0 1 | 13.726 | 6.43 | 71 | 0.01 |
| 0 1 −2 | 5.812 | 15.23 | 65 | 0.06 |
| 1 1 1 | 5.617 | 15.76 | 55 | 0.08 |
| 2 2 −2 | 2.814 | 31.77 | 61 | 0.21 |
| 1 −3 0 | 2.790 | 32.06 | 100 | 0.20 |
| 1 1 6 | 2.143 | 42.14 | 50 | 0.09 |

Mean square displacements in S4 at 300 K, in the learned potential (Å²)
| Cl | Nb | Ag |
| --- | --- | --- |
| 0.0354 | 0.0236 | 0.0516 |

Limits and warnings
Texture, absorption, anomalous scattering and diffuse scattering are left out.
With the force constants interpolated between the supercell's own wave vectors, S4 has imaginary modes down to 0.21i THz, which are left out of any sum that meets them. At q = (1/8, 1/16, −1/16) in the conventional cell's reciprocal axes, interpolation gives 0.21i THz, and a supercell that holds that wave vector gives 0.23 THz. So that mode is an artefact of the interpolation.
In S4 57% of the rms force at 600 K isn't harmonic, so its values at that temperature and above are rough.
For Ag in S4 67% of the rms force isn't harmonic at 300 K, so that element's motion is rough from there.
No separate long-range electric term is added to the phonons, so the splitting of longitudinal from transverse optical modes is missing at Γ and rough near it.
